# Ordering by a cluster expansion and Monte Carlo: ScTl8FeBr12Cl2

DFT here is VASP in r²SCAN+rVV10.

## The cells

The lattice of ScTl8FeBr12Cl2 (F2), in its primitive cell (Å, degrees and fractional coordinates), with the shared sites' fillings Cl 0.143, Br 0.857; Sc 0.5, Fe 0.5
C2/c; a 8.962, b 8.962, c 11.942, α 113.5, β 113.5, γ 61.9
Cl/Br 0.312 0.944 0.275
Cl/Br 0.944 0.312 0.775
Cl/Br 0.688 0.056 0.725
Cl/Br 0.056 0.688 0.225
Sc/Fe 0.500 0.000 0.500
Sc/Fe 0.000 0.500 0.000
Cl/Br 0.771 0.446 0.042
Cl/Br 0.446 0.771 0.542
Cl/Br 0.768 0.750 0.420
Cl/Br 0.750 0.768 0.920
Cl/Br 0.232 0.250 0.580
Cl/Br 0.250 0.232 0.080
Cl/Br 0.229 0.554 0.958
Cl/Br 0.554 0.229 0.458
Cl/Br 0.176 0.824 0.750
Cl/Br 0.824 0.176 0.250
Tl 0.000 0.000 0.000
Tl 0.000 0.000 0.500
Tl 0.484 0.516 0.250
Tl 0.516 0.484 0.750
Tl 0.078 0.366 0.318
Tl 0.366 0.078 0.818
Tl 0.922 0.634 0.682
Tl 0.634 0.922 0.182

The last line of VASP's OSZICAR on the fine mesh, in eV for the primitive cell
O2, 24 atoms: 1 F= -.64531103E+03 E0= -.64531103E+03  d E =-.887043E-74  mag=     5.0000
O3, 24 atoms: 1 F= -.64528495E+03 E0= -.64528495E+03  d E =-.589719E-72  mag=     5.0000
O4, 24 atoms: 1 F= -.64528303E+03 E0= -.64528303E+03  d E =-.922693E-72  mag=     5.0000
O5, 24 atoms: 1 F= -.64525859E+03 E0= -.64525859E+03  d E =-.104842E-68  mag=     5.0000
O7, 24 atoms: 1 F= -.64522503E+03 E0= -.64522503E+03  d E =-.718113E-59  mag=     5.0000
O8, 24 atoms: 1 F= -.64522470E+03 E0= -.64522470E+03  d E =-.100333E-89  mag=     5.0000
O10, 24 atoms: 1 F= -.64518689E+03 E0= -.64518689E+03  d E =-.701787E-70  mag=     5.0000
O11, 24 atoms: 1 F= -.64517628E+03 E0= -.64517628E+03  d E =-.108263E-70  mag=     5.0000
O12, 24 atoms: 1 F= -.64515546E+03 E0= -.64515546E+03  d E =-.816341E-70  mag=     5.0000
O14, 24 atoms: 1 F= -.64512700E+03 E0= -.64512700E+03  d E =-.423889E-30  mag=     5.0000
O15, 24 atoms: 1 F= -.64511373E+03 E0= -.64511373E+03  d E =-.658261-108  mag=     5.0000

Orderings in DFT, in meV per atom from the lowest. Those without an earlier name are named O with their rank
| Ordering | Atoms | Space group | Volume (Å³/atom) | Gap in r²SCAN+rVV10 (eV) | DFT | Predicted with it left out |
| --- | --- | --- | --- | --- | --- | --- |
| F2-1 | 48 | P-1 | 31.50 | 1.011 | 0.00 | −0.13 |
| O2 | 24 | P-1 | 31.41 | 0.909 | 0.12 | −0.19 |
| O3 | 24 | P1 | 31.45 | 0.881 | 1.21 | 1.60 |
| O4 | 24 | P1 | 31.42 | 0.893 | 1.29 | 1.56 |
| O5 | 24 | P1 | 31.45 | 0.913 | 2.31 | 3.18 |
| F2-121 | 48 | P1 | 31.52 | 0.969 | 2.49 | 2.04 |
| O7 | 24 | P1 | 31.42 | 0.915 | 3.71 | 3.93 |
| O8 | 24 | P1 | 31.64 | 0.931 | 3.72 | 3.74 |
| F2-580 | 48 | P1 | 31.56 | 0.974 | 4.52 | 4.01 |
| O10 | 24 | P1 | 31.66 | 0.907 | 5.30 | 5.30 |
| O11 | 24 | P1 | 31.65 | 0.946 | 5.74 | 6.15 |
| O12 | 24 | P1 | 31.68 | 0.940 | 6.61 | 6.57 |
| F2-1089 | 48 | P1 | 31.69 | 1.009 | 7.18 | 6.97 |
| O14 | 24 | P-1 | 31.57 | 0.921 | 7.79 | 8.00 |
| O15 | 24 | P1 | 31.46 | 0.968 | 8.34 | 6.86 |

## The lowest new orderings as DFT relaxed them

O2: a 8.963, b 8.971, c 11.784, α 93.9, β 110.7, γ 117.7
Cl 0.329 0.313 0.281
Br 0.468 0.942 0.779
Cl 0.668 0.684 0.719
Br 0.530 0.054 0.221
Sc 0.499 0.498 0.500
Fe 0.499 0.998 0.000
Br 0.598 0.772 0.043
Br 0.778 0.441 0.543
Br 0.672 0.771 0.418
Br 0.151 0.746 0.918
Br 0.326 0.225 0.583
Br 0.847 0.250 0.083
Br 0.400 0.224 0.957
Br 0.220 0.555 0.458
Br 0.925 0.175 0.754
Br 0.072 0.821 0.246
Tl 0.999 0.998 0.000
Tl 0.499 0.998 0.500
Tl 0.727 0.481 0.249
Tl 0.270 0.515 0.752
Tl 0.949 0.085 0.318
Tl 0.738 0.373 0.824
Tl 0.049 0.911 0.682
Tl 0.259 0.623 0.176
Energy 0.12 meV per atom.

O3: a 9.000, b 8.986, c 11.711, α 92.9, β 110.9, γ 117.9
Br 0.322 0.308 0.269
Br 0.472 0.942 0.780
Cl 0.673 0.685 0.723
Br 0.530 0.053 0.223
Sc 0.506 0.510 0.503
Fe 0.498 0.998 0.000
Br 0.596 0.771 0.049
Br 0.782 0.449 0.542
Cl 0.660 0.763 0.422
Br 0.152 0.748 0.917
Br 0.335 0.231 0.585
Br 0.845 0.247 0.084
Br 0.399 0.221 0.953
Br 0.223 0.558 0.462
Br 0.924 0.171 0.745
Br 0.070 0.825 0.251
Tl 0.987 0.992 0.994
Tl 0.501 0.999 0.499
Tl 0.725 0.481 0.245
Tl 0.278 0.515 0.756
Tl 0.944 0.079 0.325
Tl 0.744 0.371 0.822
Tl 0.048 0.909 0.675
Tl 0.259 0.630 0.181
Energy 1.21 meV per atom.

O4: a 8.979, b 8.997, c 11.740, α 93.2, β 111.0, γ 117.8
Br 0.335 0.306 0.281
Cl 0.458 0.949 0.776
Br 0.662 0.693 0.722
Br 0.539 0.050 0.231
Fe 0.498 0.498 0.501
Sc 0.492 0.992 0.993
Br 0.590 0.756 0.035
Br 0.772 0.449 0.551
Br 0.665 0.761 0.419
Cl 0.157 0.758 0.918
Br 0.333 0.237 0.586
Br 0.853 0.245 0.082
Br 0.403 0.236 0.960
Br 0.224 0.548 0.451
Br 0.923 0.179 0.755
Br 0.071 0.813 0.243
Tl 0.003 0.994 0.001
Tl 0.498 0.994 0.507
Tl 0.739 0.477 0.257
Tl 0.252 0.522 0.740
Tl 0.949 0.072 0.320
Tl 0.741 0.382 0.827
Tl 0.049 0.922 0.682
Tl 0.264 0.622 0.171
Energy 1.29 meV per atom.

O5: a 8.957, b 8.985, c 11.745, α 93.6, β 110.5, γ 117.7
Cl 0.328 0.313 0.278
Cl 0.470 0.949 0.790
Br 0.670 0.691 0.729
Br 0.526 0.053 0.218
Sc 0.495 0.492 0.496
Fe 0.501 0.998 0.997
Br 0.598 0.774 0.042
Br 0.774 0.437 0.540
Br 0.670 0.768 0.416
Br 0.152 0.747 0.917
Br 0.325 0.222 0.581
Br 0.847 0.250 0.081
Br 0.402 0.226 0.954
Br 0.217 0.551 0.456
Br 0.927 0.173 0.752
Br 0.075 0.824 0.251
Tl 0.012 0.004 0.007
Tl 0.502 0.992 0.508
Tl 0.726 0.480 0.245
Tl 0.263 0.522 0.750
Tl 0.945 0.084 0.318
Tl 0.736 0.366 0.822
Tl 0.053 0.912 0.681
Tl 0.259 0.627 0.176
Energy 2.31 meV per atom.

O7: a 8.958, b 9.020, c 11.766, α 93.5, β 111.1, γ 117.8
Br 0.323 0.306 0.268
Br 0.470 0.943 0.778
Cl 0.672 0.686 0.722
Br 0.531 0.051 0.222
Sc 0.504 0.504 0.504
Fe 0.507 0.003 0.002
Br 0.595 0.770 0.044
Br 0.782 0.446 0.547
Br 0.669 0.770 0.416
Br 0.154 0.753 0.917
Br 0.332 0.231 0.586
Cl 0.829 0.230 0.079
Br 0.406 0.226 0.957
Br 0.220 0.555 0.457
Br 0.928 0.177 0.756
Br 0.070 0.822 0.248
Tl 0.985 0.993 0.994
Tl 0.499 0.001 0.499
Tl 0.736 0.477 0.252
Tl 0.271 0.518 0.753
Tl 0.947 0.084 0.318
Tl 0.741 0.371 0.832
Tl 0.054 0.917 0.682
Tl 0.249 0.621 0.173
Energy 3.71 meV per atom.

O8: a 8.997, b 9.002, c 11.704, α 93.1, β 110.5, γ 117.6
Br 0.330 0.309 0.280
Cl 0.463 0.947 0.777
Br 0.666 0.689 0.723
Br 0.537 0.053 0.230
Fe 0.498 0.497 0.501
Sc 0.502 0.995 0.996
Cl 0.600 0.782 0.038
Br 0.765 0.442 0.544
Br 0.665 0.760 0.419
Br 0.147 0.742 0.916
Br 0.330 0.234 0.583
Br 0.856 0.253 0.082
Br 0.401 0.233 0.956
Br 0.229 0.552 0.460
Br 0.922 0.171 0.745
Br 0.066 0.818 0.246
Tl 1.000 0.997 1.000
Tl 0.499 0.993 0.507
Tl 0.730 0.478 0.252
Tl 0.273 0.517 0.755
Tl 0.949 0.079 0.323
Tl 0.733 0.368 0.818
Tl 0.050 0.915 0.676
Tl 0.263 0.629 0.182
Energy 3.72 meV per atom.

O10: a 9.019, b 9.015, c 11.691, α 92.3, β 111.0, γ 117.8
Br 0.320 0.309 0.267
Br 0.470 0.944 0.779
Br 0.678 0.691 0.734
Br 0.527 0.051 0.222
Sc 0.500 0.507 0.498
Fe 0.498 0.997 0.000
Br 0.595 0.771 0.048
Br 0.779 0.447 0.539
Cl 0.659 0.761 0.419
Br 0.154 0.750 0.918
Br 0.334 0.231 0.584
Br 0.842 0.244 0.084
Br 0.398 0.219 0.951
Cl 0.245 0.560 0.462
Br 0.928 0.171 0.747
Br 0.074 0.825 0.262
Tl 0.998 0.998 0.001
Tl 0.504 0.997 0.502
Tl 0.718 0.478 0.241
Tl 0.266 0.518 0.748
Tl 0.942 0.076 0.326
Tl 0.744 0.368 0.821
Tl 0.047 0.909 0.673
Tl 0.255 0.632 0.183
Energy 5.30 meV per atom.

O11: a 8.975, b 9.035, c 11.778, α 93.6, β 110.8, γ 117.7
Br 0.324 0.306 0.270
Br 0.469 0.942 0.778
Cl 0.671 0.683 0.723
Br 0.531 0.051 0.222
Sc 0.501 0.503 0.505
Fe 0.501 0.996 0.001
Cl 0.598 0.793 0.041
Br 0.778 0.444 0.546
Br 0.671 0.771 0.420
Br 0.153 0.745 0.917
Br 0.326 0.228 0.584
Br 0.847 0.250 0.083
Br 0.400 0.220 0.958
Br 0.222 0.557 0.462
Br 0.925 0.174 0.749
Br 0.061 0.816 0.240
Tl 0.984 0.991 0.992
Tl 0.498 0.000 0.499
Tl 0.735 0.474 0.253
Tl 0.281 0.520 0.761
Tl 0.945 0.079 0.317
Tl 0.740 0.370 0.824
Tl 0.053 0.914 0.683
Tl 0.257 0.628 0.178
Energy 5.74 meV per atom.

O12: a 8.981, b 9.008, c 11.739, α 93.0, β 110.5, γ 117.7
Br 0.326 0.305 0.268
Br 0.471 0.947 0.783
Br 0.675 0.688 0.733
Cl 0.527 0.047 0.210
Sc 0.501 0.496 0.501
Fe 0.499 1.000 0.004
Br 0.598 0.776 0.047
Cl 0.755 0.439 0.540
Br 0.672 0.770 0.418
Br 0.154 0.751 0.921
Br 0.325 0.225 0.583
Br 0.846 0.250 0.083
Br 0.403 0.226 0.959
Br 0.223 0.556 0.460
Br 0.922 0.172 0.740
Br 0.069 0.823 0.248
Tl 0.998 0.999 1.000
Tl 0.496 0.003 0.493
Tl 0.740 0.471 0.256
Tl 0.272 0.519 0.757
Tl 0.944 0.082 0.320
Tl 0.741 0.366 0.822
Tl 0.052 0.914 0.682
Tl 0.262 0.632 0.180
Energy 6.61 meV per atom.

O14: a 8.964, b 9.072, c 11.810, α 92.8, β 111.7, γ 118.1
Br 0.325 0.307 0.267
Br 0.466 0.948 0.778
Br 0.672 0.689 0.734
Br 0.531 0.049 0.223
Sc 0.499 0.498 0.500
Fe 0.499 0.998 0.000
Br 0.588 0.767 0.041
Br 0.784 0.449 0.550
Br 0.668 0.769 0.417
Cl 0.171 0.773 0.922
Br 0.330 0.227 0.583
Cl 0.827 0.224 0.079
Br 0.410 0.229 0.959
Br 0.214 0.547 0.451
Br 0.929 0.180 0.759
Br 0.069 0.816 0.242
Tl 0.999 0.998 0.000
Tl 0.499 0.998 0.500
Tl 0.742 0.472 0.254
Tl 0.256 0.524 0.746
Tl 0.943 0.074 0.313
Tl 0.749 0.374 0.837
Tl 0.055 0.923 0.688
Tl 0.249 0.622 0.164
Energy 7.79 meV per atom.

O15: a 8.962, b 8.958, c 11.735, α 92.7, β 110.6, γ 117.7
Br 0.334 0.313 0.279
Cl 0.462 0.946 0.779
Br 0.662 0.687 0.720
Br 0.539 0.057 0.230
Fe 0.499 0.499 0.500
Sc 0.501 0.998 0.996
Br 0.600 0.761 0.042
Br 0.767 0.443 0.543
Br 0.667 0.764 0.419
Br 0.145 0.741 0.918
Br 0.328 0.232 0.581
Br 0.856 0.252 0.080
Br 0.401 0.234 0.955
Br 0.225 0.552 0.457
Br 0.919 0.168 0.748
Cl 0.076 0.825 0.253
Tl 0.007 0.996 0.007
Tl 0.493 0.993 0.503
Tl 0.741 0.492 0.250
Tl 0.261 0.514 0.748
Tl 0.952 0.071 0.319
Tl 0.731 0.366 0.816
Tl 0.047 0.914 0.677
Tl 0.258 0.636 0.187
Energy 8.34 meV per atom.

## Every temperature

Canonical Monte Carlo (mchammer), cooling 16 boxes of 4×6×4 cells with 1536 shared sites, for about 270 kept sweeps at each temperature. Energies are from the lowest ordering in DFT, and ± is the standard error over the boxes. Vibrations are left out. The random limit has 7.42 meV per atom (its height over that ordering's fitted energy varies by ± 0.33 over refits), and an entropy of 0.2970 k per atom, from which the rest is integrated. Its error grows on cooling, and can take it below zero
| T (K) | Energy (meV/atom) | Heat capacity (k per shared site) | Entropy (k/atom) | Free energy (meV/atom) |
| --- | --- | --- | --- | --- |
| 40000 | 7.42 ± 0.01 | 0.000 ± 0.000 | 0.2970 | −1016.31 |
| 16000 | 7.29 ± 0.01 | 0.000 ± 0.000 | 0.2969 | −402.11 |
| 9000 | 7.15 ± 0.01 | 0.001 ± 0.000 | 0.2968 | −223.03 |
| 6000 | 6.98 ± 0.01 | 0.002 ± 0.000 | 0.2965 | −146.33 |
| 4000 | 6.72 ± 0.01 | 0.003 ± 0.000 | 0.2959 | −95.27 |
| 3000 | 6.48 ± 0.01 | 0.006 ± 0.000 | 0.2951 | −69.80 |
| 2400 | 6.23 ± 0.00 | 0.008 ± 0.000 | 0.2940 | −54.57 |
| 2000 | 6.01 ± 0.01 | 0.011 ± 0.000 | 0.2928 | −44.46 |
| 1700 | 5.79 ± 0.01 | 0.016 ± 0.000 | 0.2914 | −36.90 |
| 1450 | 5.52 ± 0.00 | 0.022 ± 0.001 | 0.2894 | −30.65 |
| 1200 | 5.17 ± 0.01 | 0.028 ± 0.001 | 0.2863 | −24.44 |
| 1050 | 4.89 ± 0.01 | 0.035 ± 0.001 | 0.2835 | −20.76 |
| 900 | 4.57 ± 0.00 | 0.043 ± 0.001 | 0.2796 | −17.12 |
| 780 | 4.24 ± 0.01 | 0.055 ± 0.002 | 0.2750 | −14.25 |
| 680 | 3.90 ± 0.00 | 0.064 ± 0.002 | 0.2695 | −11.90 |
| 600 | 3.59 ± 0.00 | 0.073 ± 0.002 | 0.2639 | −10.06 |
| 520 | 3.21 ± 0.00 | 0.082 ± 0.002 | 0.2560 | −8.26 |
| 450 | 2.83 ± 0.00 | 0.099 ± 0.002 | 0.2470 | −6.75 |
| 390 | 2.47 ± 0.00 | 0.112 ± 0.002 | 0.2371 | −5.49 |
| 340 | 2.14 ± 0.00 | 0.126 ± 0.003 | 0.2264 | −4.49 |
| 300 | 1.85 ± 0.00 | 0.132 ± 0.003 | 0.2157 | −3.73 |
| 276 | 1.65 ± 0.00 | 0.137 ± 0.002 | 0.2079 | −3.29 |
| 260 | 1.52 ± 0.00 | 0.143 ± 0.001 | 0.2023 | −3.01 |
| 244 | 1.39 ± 0.00 | 0.144 ± 0.002 | 0.1963 | −2.73 |
| 233 | 1.31 ± 0.00 | 0.147 ± 0.001 | 0.1920 | −2.55 |
| 225 | 1.24 ± 0.00 | 0.145 ± 0.001 | 0.1885 | −2.42 |
| 212 | 1.13 ± 0.00 | 0.145 ± 0.001 | 0.1829 | −2.21 |
| 202 | 1.05 ± 0.00 | 0.143 ± 0.001 | 0.1782 | −2.05 |
| 195 | 0.99 ± 0.00 | 0.147 ± 0.001 | 0.1747 | −1.95 |
| 191 | 0.95 ± 0.00 | 0.145 ± 0.002 | 0.1726 | −1.89 |
| 180 | 0.86 ± 0.00 | 0.141 ± 0.002 | 0.1669 | −1.73 |
| 170 | 0.78 ± 0.00 | 0.141 ± 0.002 | 0.1614 | −1.59 |
| 145 | 0.58 ± 0.00 | 0.129 ± 0.002 | 0.1466 | −1.25 |
| 125 | 0.43 ± 0.00 | 0.122 ± 0.004 | 0.1334 | −1.01 |
| 105 | 0.28 ± 0.00 | 0.116 ± 0.004 | 0.1181 | −0.79 |
| 90 | 0.17 ± 0.00 | 0.114 ± 0.005 | 0.1057 | −0.65 |
| 75 | 0.07 ± 0.00 | 0.100 ± 0.006 | 0.0914 | −0.52 |
| 62 | 0.00 ± 0.00 | 0.093 ± 0.008 | 0.0797 | −0.42 |
| 50 | −0.06 ± 0.00 | 0.042 ± 0.006 | 0.0675 | −0.35 |
| 40 | −0.08 ± 0.00 | 0.021 ± 0.003 | 0.0615 | −0.29 |

Order of Cl/Br in those boxes. α is the Warren–Cowley parameter of a shell, with its number of neighbours: negative where unlike neighbours are commoner than by chance. The strongest wave's share of the occupations' variance, and the correlation beyond a quarter of the box along each axis (a root mean square), are near 0 without long-range order. Both leave out the order that comes from each element's preference for kinds of site, which the next table has, so they are also 0 in a crystal that is fully ordered in that way
| T (K) | α at 3.58 Å (0.571) | α at 3.61 Å (0.571) | α at 3.63 Å (0.571) | α at 3.63 Å (0.571) | α at 3.68 Å (0.571) | Strongest wave | Far along a | Far along b | Far along c |
| --- | --- | --- | --- | --- | --- | --- | --- | --- | --- |
| 40000 | −0.005 | −0.006 | 0.001 | −0.005 | −0.008 | 0.035 | 0.03 | 0.03 | 0.03 |
| 16000 | −0.020 | −0.009 | −0.002 | −0.008 | −0.029 | 0.035 | 0.03 | 0.03 | 0.03 |
| 9000 | −0.035 | −0.012 | −0.005 | −0.010 | −0.039 | 0.035 | 0.03 | 0.03 | 0.03 |
| 6000 | −0.052 | −0.026 | 0.002 | −0.028 | −0.057 | 0.035 | 0.03 | 0.03 | 0.03 |
| 4000 | −0.087 | −0.039 | 0.006 | −0.033 | −0.083 | 0.035 | 0.03 | 0.03 | 0.03 |
| 3000 | −0.106 | −0.041 | 0.015 | −0.044 | −0.106 | 0.035 | 0.03 | 0.03 | 0.03 |
| 2400 | −0.134 | −0.052 | 0.019 | −0.053 | −0.131 | 0.035 | 0.03 | 0.03 | 0.03 |
| 2000 | −0.150 | −0.058 | 0.021 | −0.062 | −0.155 | 0.035 | 0.03 | 0.03 | 0.03 |
| 1700 | −0.170 | −0.063 | 0.026 | −0.069 | −0.170 | 0.035 | 0.03 | 0.03 | 0.03 |
| 1450 | −0.189 | −0.080 | 0.040 | −0.080 | −0.189 | 0.035 | 0.03 | 0.03 | 0.03 |
| 1200 | −0.215 | −0.097 | 0.052 | −0.098 | −0.216 | 0.035 | 0.03 | 0.03 | 0.03 |
| 1050 | −0.244 | −0.104 | 0.068 | −0.098 | −0.242 | 0.035 | 0.03 | 0.03 | 0.03 |
| 900 | −0.261 | −0.129 | 0.090 | −0.126 | −0.267 | 0.035 | 0.03 | 0.03 | 0.03 |
| 780 | −0.279 | −0.142 | 0.114 | −0.139 | −0.287 | 0.035 | 0.03 | 0.03 | 0.03 |
| 680 | −0.310 | −0.158 | 0.137 | −0.160 | −0.305 | 0.035 | 0.03 | 0.03 | 0.03 |
| 600 | −0.319 | −0.181 | 0.169 | −0.181 | −0.322 | 0.035 | 0.03 | 0.03 | 0.03 |
| 520 | −0.338 | −0.215 | 0.208 | −0.213 | −0.336 | 0.036 | 0.03 | 0.03 | 0.03 |
| 450 | −0.341 | −0.247 | 0.245 | −0.246 | −0.345 | 0.035 | 0.03 | 0.03 | 0.03 |
| 390 | −0.350 | −0.286 | 0.294 | −0.285 | −0.350 | 0.035 | 0.03 | 0.03 | 0.03 |
| 340 | −0.346 | −0.324 | 0.330 | −0.323 | −0.344 | 0.036 | 0.03 | 0.03 | 0.03 |
| 300 | −0.356 | −0.372 | 0.374 | −0.372 | −0.346 | 0.036 | 0.03 | 0.04 | 0.03 |
| 276 | −0.350 | −0.406 | 0.402 | −0.405 | −0.349 | 0.037 | 0.03 | 0.04 | 0.04 |
| 260 | −0.352 | −0.429 | 0.424 | −0.429 | −0.350 | 0.037 | 0.04 | 0.04 | 0.03 |
| 244 | −0.355 | −0.454 | 0.445 | −0.454 | −0.354 | 0.037 | 0.04 | 0.04 | 0.04 |
| 233 | −0.356 | −0.472 | 0.460 | −0.471 | −0.356 | 0.037 | 0.04 | 0.04 | 0.04 |
| 225 | −0.361 | −0.489 | 0.474 | −0.488 | −0.360 | 0.037 | 0.04 | 0.04 | 0.04 |
| 212 | −0.367 | −0.513 | 0.495 | −0.513 | −0.367 | 0.037 | 0.04 | 0.04 | 0.04 |
| 202 | −0.373 | −0.534 | 0.513 | −0.534 | −0.374 | 0.037 | 0.04 | 0.04 | 0.04 |
| 195 | −0.380 | −0.549 | 0.525 | −0.549 | −0.380 | 0.037 | 0.04 | 0.04 | 0.04 |
| 191 | −0.387 | −0.559 | 0.534 | −0.559 | −0.386 | 0.037 | 0.04 | 0.04 | 0.04 |
| 180 | −0.398 | −0.585 | 0.557 | −0.585 | −0.400 | 0.038 | 0.04 | 0.04 | 0.04 |
| 170 | −0.416 | −0.611 | 0.581 | −0.611 | −0.417 | 0.038 | 0.04 | 0.04 | 0.04 |
| 145 | −0.472 | −0.679 | 0.642 | −0.679 | −0.471 | 0.038 | 0.04 | 0.04 | 0.04 |
| 125 | −0.547 | −0.744 | 0.704 | −0.744 | −0.546 | 0.039 | 0.04 | 0.04 | 0.04 |
| 105 | −0.648 | −0.819 | 0.778 | −0.819 | −0.651 | 0.039 | 0.04 | 0.04 | 0.04 |
| 90 | −0.742 | −0.878 | 0.836 | −0.878 | −0.742 | 0.039 | 0.04 | 0.04 | 0.05 |
| 75 | −0.848 | −0.940 | 0.898 | −0.940 | −0.848 | 0.038 | 0.04 | 0.05 | 0.04 |
| 62 | −0.928 | −0.983 | 0.941 | −0.983 | −0.928 | 0.039 | 0.05 | 0.04 | 0.04 |
| 50 | −1.000 | −1.021 | 0.979 | −1.021 | −1.000 | 0.041 | 0.06 | 0.04 | 0.04 |
| 40 | −1.030 | −1.036 | 0.994 | −1.036 | −1.030 | 0.040 | 0.06 | 0.05 | 0.04 |

Order of Sc/Fe in those boxes. The strongest wave's share of the occupations' variance, and the correlation beyond a quarter of the box along each axis (a root mean square), are near 0 without long-range order
| T (K) | Strongest wave | Far along a | Far along b | Far along c |
| --- | --- | --- | --- | --- |
| 40000 | 0.067 | 0.08 | 0.08 | 0.08 |
| 16000 | 0.067 | 0.08 | 0.08 | 0.08 |
| 9000 | 0.068 | 0.08 | 0.08 | 0.08 |
| 6000 | 0.066 | 0.08 | 0.08 | 0.08 |
| 4000 | 0.067 | 0.08 | 0.08 | 0.08 |
| 3000 | 0.068 | 0.08 | 0.08 | 0.07 |
| 2400 | 0.066 | 0.08 | 0.08 | 0.08 |
| 2000 | 0.069 | 0.08 | 0.08 | 0.08 |
| 1700 | 0.067 | 0.08 | 0.08 | 0.08 |
| 1450 | 0.066 | 0.08 | 0.08 | 0.08 |
| 1200 | 0.067 | 0.07 | 0.08 | 0.08 |
| 1050 | 0.066 | 0.08 | 0.08 | 0.08 |
| 900 | 0.067 | 0.08 | 0.08 | 0.07 |
| 780 | 0.068 | 0.08 | 0.08 | 0.08 |
| 680 | 0.067 | 0.07 | 0.08 | 0.08 |
| 600 | 0.067 | 0.08 | 0.08 | 0.08 |
| 520 | 0.067 | 0.08 | 0.07 | 0.08 |
| 450 | 0.066 | 0.08 | 0.08 | 0.08 |
| 390 | 0.067 | 0.08 | 0.08 | 0.08 |
| 340 | 0.067 | 0.08 | 0.08 | 0.08 |
| 300 | 0.068 | 0.08 | 0.08 | 0.08 |
| 276 | 0.068 | 0.08 | 0.08 | 0.08 |
| 260 | 0.067 | 0.08 | 0.08 | 0.08 |
| 244 | 0.068 | 0.08 | 0.08 | 0.08 |
| 233 | 0.067 | 0.08 | 0.08 | 0.08 |
| 225 | 0.067 | 0.08 | 0.08 | 0.08 |
| 212 | 0.067 | 0.08 | 0.08 | 0.08 |
| 202 | 0.067 | 0.08 | 0.08 | 0.08 |
| 195 | 0.067 | 0.08 | 0.08 | 0.08 |
| 191 | 0.067 | 0.08 | 0.08 | 0.08 |
| 180 | 0.068 | 0.08 | 0.08 | 0.08 |
| 170 | 0.067 | 0.08 | 0.08 | 0.08 |
| 145 | 0.067 | 0.08 | 0.08 | 0.08 |
| 125 | 0.067 | 0.08 | 0.08 | 0.08 |
| 105 | 0.067 | 0.08 | 0.08 | 0.08 |
| 90 | 0.068 | 0.08 | 0.08 | 0.08 |
| 75 | 0.065 | 0.07 | 0.09 | 0.08 |
| 62 | 0.066 | 0.09 | 0.07 | 0.07 |
| 50 | 0.070 | 0.10 | 0.07 | 0.08 |
| 40 | 0.068 | 0.11 | 0.08 | 0.08 |

The three sizes side by side, as 2×4×2 / 4×4×4 / 4×6×4 cells, with about 2667 / 573 / 270 kept sweeps at each temperature. A larger box whose energy stays above a smaller one's may have fallen out of equilibrium, and its entropy is then too high
| T (K) | Energy (meV/atom) | Heat capacity (k per shared site) | Strongest wave of Cl/Br |
| --- | --- | --- | --- |
| 40000 | 7.41 / 7.41 / 7.42 | 0.00 / 0.00 / 0.00 | 0.16 / 0.05 / 0.04 |
| 16000 | 7.29 / 7.30 / 7.29 | 0.00 / 0.00 / 0.00 | 0.16 / 0.05 / 0.04 |
| 9000 | 7.15 / 7.14 / 7.15 | 0.00 / 0.00 / 0.00 | 0.16 / 0.05 / 0.03 |
| 6000 | 6.98 / 6.97 / 6.98 | 0.00 / 0.00 / 0.00 | 0.16 / 0.05 / 0.03 |
| 4000 | 6.72 / 6.73 / 6.72 | 0.00 / 0.00 / 0.00 | 0.16 / 0.05 / 0.04 |
| 3000 | 6.48 / 6.48 / 6.48 | 0.01 / 0.01 / 0.01 | 0.16 / 0.05 / 0.04 |
| 2400 | 6.24 / 6.25 / 6.23 | 0.01 / 0.01 / 0.01 | 0.16 / 0.05 / 0.04 |
| 2000 | 6.00 / 6.01 / 6.01 | 0.01 / 0.01 / 0.01 | 0.16 / 0.05 / 0.04 |
| 1700 | 5.76 / 5.79 / 5.79 | 0.02 / 0.02 / 0.02 | 0.16 / 0.05 / 0.04 |
| 1450 | 5.51 / 5.52 / 5.52 | 0.02 / 0.02 / 0.02 | 0.16 / 0.05 / 0.04 |
| 1200 | 5.16 / 5.17 / 5.17 | 0.03 / 0.03 / 0.03 | 0.16 / 0.05 / 0.04 |
| 1050 | 4.90 / 4.90 / 4.89 | 0.03 / 0.03 / 0.03 | 0.16 / 0.05 / 0.04 |
| 900 | 4.56 / 4.56 / 4.57 | 0.04 / 0.04 / 0.04 | 0.16 / 0.05 / 0.04 |
| 780 | 4.22 / 4.22 / 4.24 | 0.05 / 0.05 / 0.05 | 0.16 / 0.05 / 0.04 |
| 680 | 3.89 / 3.90 / 3.90 | 0.06 / 0.06 / 0.06 | 0.16 / 0.05 / 0.04 |
| 600 | 3.57 / 3.58 / 3.59 | 0.07 / 0.07 / 0.07 | 0.16 / 0.05 / 0.04 |
| 520 | 3.20 / 3.21 / 3.21 | 0.09 / 0.09 / 0.08 | 0.16 / 0.05 / 0.04 |
| 450 | 2.82 / 2.84 / 2.83 | 0.10 / 0.10 / 0.10 | 0.16 / 0.05 / 0.04 |
| 390 | 2.46 / 2.47 / 2.47 | 0.11 / 0.11 / 0.11 | 0.16 / 0.05 / 0.04 |
| 340 | 2.12 / 2.14 / 2.14 | 0.12 / 0.12 / 0.13 | 0.15 / 0.05 / 0.04 |
| 300 | 1.83 / 1.84 / 1.85 | 0.13 / 0.13 / 0.13 | 0.15 / 0.05 / 0.04 |
| 276 | 1.64 / 1.65 / 1.65 | 0.14 / 0.14 / 0.14 | 0.15 / 0.05 / 0.04 |
| 260 | 1.51 / 1.53 / 1.52 | 0.14 / 0.14 / 0.14 | 0.15 / 0.05 / 0.04 |
| 244 | 1.38 / 1.40 / 1.39 | 0.14 / 0.14 / 0.14 | 0.15 / 0.05 / 0.04 |
| 233 | 1.29 / 1.30 / 1.31 | 0.15 / 0.14 / 0.15 | 0.15 / 0.05 / 0.04 |
| 225 | 1.22 / 1.24 / 1.24 | 0.14 / 0.15 / 0.15 | 0.15 / 0.05 / 0.04 |
| 212 | 1.11 / 1.12 / 1.13 | 0.15 / 0.15 / 0.15 | 0.15 / 0.05 / 0.04 |
| 202 | 1.03 / 1.04 / 1.05 | 0.15 / 0.14 / 0.14 | 0.15 / 0.05 / 0.04 |
| 195 | 0.97 / 0.99 / 0.99 | 0.14 / 0.15 / 0.15 | 0.15 / 0.05 / 0.04 |
| 191 | 0.93 / 0.95 / 0.95 | 0.15 / 0.14 / 0.15 | 0.15 / 0.05 / 0.04 |
| 180 | 0.85 / 0.86 / 0.86 | 0.14 / 0.14 / 0.14 | 0.16 / 0.05 / 0.04 |
| 170 | 0.76 / 0.78 / 0.78 | 0.14 / 0.14 / 0.14 | 0.15 / 0.05 / 0.04 |
| 145 | 0.57 / 0.58 / 0.58 | 0.14 / 0.14 / 0.13 | 0.16 / 0.05 / 0.04 |
| 125 | 0.41 / 0.43 / 0.43 | 0.13 / 0.13 / 0.12 | 0.16 / 0.05 / 0.04 |
| 105 | 0.26 / 0.28 / 0.28 | 0.13 / 0.13 / 0.12 | 0.15 / 0.05 / 0.04 |
| 90 | 0.16 / 0.17 / 0.17 | 0.12 / 0.11 / 0.11 | 0.16 / 0.05 / 0.04 |
| 75 | 0.05 / 0.08 / 0.07 | 0.11 / 0.11 / 0.10 | 0.16 / 0.06 / 0.04 |
| 62 | −0.02 / 0.00 / 0.00 | 0.09 / 0.08 / 0.09 | 0.15 / 0.05 / 0.04 |
| 50 | −0.07 / −0.05 / −0.06 | 0.04 / 0.05 / 0.04 | 0.14 / 0.05 / 0.04 |
| 40 | −0.09 / −0.08 / −0.08 | 0.01 / 0.02 / 0.02 | 0.14 / 0.05 / 0.04 |
